# Optical properties: NaTi3Al3Br4Cl18, polymorph S424

The nominal charges in NaTi3Al3Br4Cl18 are Na +1, Ti +4, Al +3, Br -1 and Cl -1.

Optical properties of NaTi3Al3Br4Cl18 in polymorph S424
Structure: S424 (P1), 58 atoms
Method: independent electrons in r²SCAN+rVV10, shifted by 0.93 eV to HSE06's gap
Left out: excitons, local fields (not in the ±; a field response has them), transitions that need a phonon, spin–orbit coupling in the spectrum, bands over 26 eV up


VASP, static dielectric tensor before the shift
     E(ev)        X           Y           Z          XY          YZ          ZX
    0.000000    3.418461    3.386247    3.374084   -0.085412    0.070233   -0.015674

VASP, HSE06's levels at the band edges (eV)
 k-point     5 :       0.3333    0.5000    0.0000
  band No.  band energies     occupation
    205      -1.3187      2.00000
    206      -1.2941      2.00000
    207       2.6317      0.00000
    208       2.6377      0.00000
 k-point     2 :       0.5000    0.0000    0.0000
  band No.  band energies     occupation
    205      -1.3337      2.00000
    206      -1.2997      2.00000
    207       2.6024      0.00000
    208       2.6337      0.00000

Direct transitions in r²SCAN+rVV10, with oscillator strengths f along x, y, z
lowest: 2.978 eV at (0.333, 0, 0), (Br p 87% and Cl p 11%) → (Ti d 89%), f = 0.0020, 0.0010, 0.0020
no single one among the 20 lowest at each point (from at most the 11 highest filled bands to at most the 7 lowest empty ones) has f ≥ 0.05

First and highest prominent peaks of the mean ε₂ below 14 eV
4.52 eV: 2.81, Br p → Ti d 49% and Cl p → Ti d 36%
5.28 eV: 2.83, Cl p → Ti d 47% and Br p → Ti d 32%
11.88 eV: 3.47, Cl p → Cl p 20% and Cl p → Al p 10%

Highest prominent peak of the loss function below 25 eV
22.7 eV: 2.51

Colour of daylight after 10 µm (CIELAB)
after the shift: L* 100, a* 0, b* 0
with no shift: L* 100, a* -1, b* 2

Values (± is the change between k-meshes, and at least the last digit; the spectrum's two meshes share their count along a₂ and a₃)
Gap in r²SCAN+rVV10 (eV): 2.97
Gap in HSE06 (eV): 3.90 ± 0.01
Least direct gap after the shift (eV): 3.90 ± 0.01
Gap in HSE06 with r²SCAN's spin–orbit change (eV): 3.80 ± 0.01
Mean electronic permittivity after the shift: 3.13 ± 0.03
Most that the missing bands could add to it, by the sum rule: 0.09
Mean permittivity with no shift: 3.39
Mean index at 589 nm: 1.819 ± 0.010
Birefringence at 589 nm without local fields: 0.064 ± 0.005
Abbe number: 20 ± 1
Energy at which absorption first reaches 1 per µm (eV): 3.96 ± 0.02
Absorption 0.5 eV above the least direct gap (1/µm): 24.7 ± 0.1
Exciton's radius in the hydrogen model (Å): 0.2 (under the model's least radius, 8; binding: no value)
Ideal solar efficiency of a 500 nm film (%): 0.0 ± 0.1
Solar limit of a perfect absorber with the same gap (%): 0.1 ± 0.1

Wall time and hardware
Rough PBE steps, only to start the orbitals (for the spectrum), in VASP at 600 eV, 58 atoms of S424 (P1), 8 k-points, 270 bands: 248 s on 60 CPU cores (AMD EPYC)
r²SCAN+rVV10, self-consistent (for the spectrum), in VASP at 600 eV, 58 atoms of S424 (P1), 8 k-points, 270 bands: 358 s on 60 CPU cores (AMD EPYC)
r²SCAN+rVV10, dielectric function at the held density (for the spectrum; 2 runs of its k-mesh series together), in VASP at 600 eV, 58 atoms of S424 (P1), 8 k-points, 720 bands: 1328 s on 60 CPU cores (AMD EPYC)
r²SCAN+rVV10, dipoles at single k-points at the held density (for the spectrum), in VASP at 600 eV, 58 atoms of S424 (P1), 3 k-points, 300 bands: 335 s on 60 CPU cores (AMD EPYC)
Rough PBE steps, only to start the orbitals (for HSE06's gap), in VASP at 500 eV, 58 atoms of S424 (P1), 4 k-points, 260 bands: 329 s on 16 CPU cores (Intel(R) Xeon(R) Processor @ 2.80GHz)
r²SCAN, self-consistent (for HSE06's gap), in VASP at 500 eV, 58 atoms of S424 (P1), 4 k-points, 260 bands: 492 s on 16 CPU cores (Intel(R) Xeon(R) Processor @ 2.80GHz)
r²SCAN, continued with the band edges' points (for HSE06's gap), in VASP at 500 eV, 58 atoms of S424 (P1), 6 k-points, 260 bands: 689 s on 16 CPU cores (Intel(R) Xeon(R) Processor @ 2.80GHz)
HSE06, self-consistent from converged r²SCAN orbitals (for HSE06's gap), in VASP at 500 eV, 58 atoms of S424 (P1), 6 k-points, 240 bands: 4276 s on 16 CPU cores (Intel(R) Xeon(R) Processor @ 2.80GHz)
Rough PBE steps, only to start the orbitals (for the error bar of HSE06's gap), in VASP at 500 eV, 58 atoms of S424 (P1), 2 k-points, 260 bands: 150 s on 16 CPU cores (AMD EPYC)
r²SCAN, self-consistent (for the error bar of HSE06's gap), in VASP at 500 eV, 58 atoms of S424 (P1), 2 k-points, 260 bands: 223 s on 16 CPU cores (AMD EPYC)
r²SCAN, continued with the band edges' points (for the error bar of HSE06's gap), in VASP at 500 eV, 58 atoms of S424 (P1), 4 k-points, 260 bands: 400 s on 16 CPU cores (AMD EPYC)
HSE06, self-consistent from converged r²SCAN orbitals (for the error bar of HSE06's gap), in VASP at 500 eV, 58 atoms of S424 (P1), 4 k-points, 240 bands: 1938 s on 16 CPU cores (AMD EPYC)
Rough PBE steps, only to start the orbitals (for the spin–orbit change), in VASP at 500 eV, 58 atoms of S424 (P1), 2 k-points, 260 bands: 152 s on 16 CPU cores (AMD EPYC)
r²SCAN, self-consistent (for the spin–orbit change), in VASP at 500 eV, 58 atoms of S424 (P1), 2 k-points, 260 bands: 212 s on 16 CPU cores (AMD EPYC)
r²SCAN, continued with the band edges' points (for the spin–orbit change), in VASP at 500 eV, 58 atoms of S424 (P1), 4 k-points, 260 bands: 367 s on 16 CPU cores (AMD EPYC)
Rough PBE steps, only to start the orbitals of spinors (for the spin–orbit change), in VASP at 500 eV, 58 atoms of S424 (P1), 2 k-points, 520 bands: 682 s on 16 CPU cores (AMD EPYC)
r²SCAN with spin–orbit coupling, self-consistent (for the spin–orbit change), in VASP at 500 eV, 58 atoms of S424 (P1), 2 k-points, 520 bands: 1586 s on 16 CPU cores (AMD EPYC)
r²SCAN with spin–orbit coupling, continued with the band edges' points (for the spin–orbit change), in VASP at 500 eV, 58 atoms of S424 (P1), 4 k-points, 520 bands: 2239 s on 16 CPU cores (AMD EPYC)

Further known sources of error: the limited number of empty bands.
